# Tests for magnetic moments: Si3SnHgSe9

The nominal charges in Si3SnHgSe9 are Si +4, Sn +4, Hg +2 and Se -2.

Our DFT code, spin-polarised r²SCAN, polymorph F1 (state F1-1), seeded moments: parallel (some lines and columns)
Crystal: 28 atoms, lattice volume = 788.304 Å³
Starting moments: Σ|m| = 28 μB on 28 of 28 sites
SCF iter   1: F=-142176.330575 eV  dr2=1.85e1  M=0.000 μB ∫|m|=1.879 μB
SCF iter   2: F=-142182.812878 eV  dr2=7.15e0  M=0.000 μB ∫|m|=1.605 μB
SCF iter   9: F=-142185.728240 eV  dr2=3.16e-5  M=0.000 μB ∫|m|=0.188 μB
SCF iter  17: F=-142185.729882 eV  dr2=1.03e-10  M=0.000 μB ∫|m|=0.000 μB
SCF converged after 17 iterations
Magnetization: 0.0000 μB (190.0000 up, 190.0000 down)
Absolute magnetization: 0.0001 μB (∫|ρ↑−ρ↓|, with the PAW one-centre terms)
E sigma→0 (E₀):  -142185.729882 eV

Our DFT code, spin-polarised r²SCAN, polymorph F1 (state F1-1), seeded moments: opposed 1 (some lines and columns)
Crystal: 28 atoms, lattice volume = 788.304 Å³
Starting moments: Σ|m| = 28 μB on 28 of 28 sites
SCF iter   1: F=-142175.891465 eV  dr2=1.86e1  M=0.000 μB ∫|m|=3.578 μB
SCF iter   2: F=-142182.620777 eV  dr2=7.12e0  M=0.000 μB ∫|m|=2.947 μB
SCF iter  10: F=-142185.729648 eV  dr2=1.34e-5  M=0.000 μB ∫|m|=0.075 μB
SCF iter  18: F=-142185.729882 eV  dr2=1.02e-11  M=0.000 μB ∫|m|=0.000 μB
SCF converged after 18 iterations
Magnetization: 0.0000 μB (190.0000 up, 190.0000 down)
Absolute magnetization: 0.0000 μB (∫|ρ↑−ρ↓|, with the PAW one-centre terms)
E sigma→0 (E₀):  -142185.729882 eV

Our DFT code, spin-polarised r²SCAN, polymorph F1 (state F1-1), seeded moments: opposed 2 (some lines and columns)
Crystal: 28 atoms, lattice volume = 788.304 Å³
Starting moments: Σ|m| = 28 μB on 28 of 28 sites
SCF iter   1: F=-142175.935401 eV  dr2=1.86e1  M=0.000 μB ∫|m|=3.048 μB
SCF iter   2: F=-142182.662085 eV  dr2=7.12e0  M=0.000 μB ∫|m|=2.486 μB
SCF iter  10: F=-142185.729656 eV  dr2=1.07e-5  M=0.000 μB ∫|m|=0.071 μB
SCF iter  18: F=-142185.729882 eV  dr2=9.54e-12  M=0.000 μB ∫|m|=0.000 μB
SCF converged after 18 iterations
Magnetization: 0.0000 μB (190.0000 up, 190.0000 down)
Absolute magnetization: 0.0000 μB (∫|ρ↑−ρ↓|, with the PAW one-centre terms)
E sigma→0 (E₀):  -142185.729882 eV

Our DFT code, spin-polarised r²SCAN, polymorph F2 (state F2-1), seeded moments: parallel (some lines and columns)
Crystal: 28 atoms, lattice volume = 759.072 Å³
Starting moments: Σ|m| = 28 μB on 28 of 28 sites
SCF iter   1: F=-142178.158415 eV  dr2=1.60e1  M=0.000 μB ∫|m|=1.868 μB
SCF iter   2: F=-142182.820350 eV  dr2=6.74e0  M=0.000 μB ∫|m|=1.594 μB
SCF iter   9: F=-142185.369096 eV  dr2=2.89e-5  M=0.000 μB ∫|m|=0.187 μB
SCF iter  17: F=-142185.370726 eV  dr2=7.96e-11  M=0.000 μB ∫|m|=0.000 μB
SCF converged after 17 iterations
Magnetization: 0.0000 μB (190.0000 up, 190.0000 down)
Absolute magnetization: 0.0001 μB (∫|ρ↑−ρ↓|, with the PAW one-centre terms)
E sigma→0 (E₀):  -142185.370726 eV

Our DFT code, spin-polarised r²SCAN, polymorph F2 (state F2-1), seeded moments: opposed 1 (some lines and columns)
Crystal: 28 atoms, lattice volume = 759.072 Å³
Starting moments: Σ|m| = 28 μB on 28 of 28 sites
SCF iter   1: F=-142177.712301 eV  dr2=1.61e1  M=0.000 μB ∫|m|=3.664 μB
SCF iter   2: F=-142182.616040 eV  dr2=6.71e0  M=0.000 μB ∫|m|=3.036 μB
SCF iter   9: F=-142185.365711 eV  dr2=2.49e-5  M=0.000 μB ∫|m|=0.368 μB
SCF iter  17: F=-142185.370726 eV  dr2=7.04e-11  M=0.000 μB ∫|m|=0.000 μB
SCF converged after 17 iterations
Magnetization: 0.0000 μB (190.0000 up, 190.0000 down)
Absolute magnetization: 0.0001 μB (∫|ρ↑−ρ↓|, with the PAW one-centre terms)
E sigma→0 (E₀):  -142185.370726 eV

Our DFT code, spin-polarised r²SCAN, polymorph F2 (state F2-1), seeded moments: opposed 2 (some lines and columns)
Crystal: 28 atoms, lattice volume = 759.072 Å³
Starting moments: Σ|m| = 28 μB on 28 of 28 sites
SCF iter   1: F=-142177.788108 eV  dr2=1.61e1  M=0.000 μB ∫|m|=3.034 μB
SCF iter   2: F=-142182.664927 eV  dr2=6.71e0  M=0.000 μB ∫|m|=2.497 μB
SCF iter   9: F=-142185.367197 eV  dr2=2.67e-5  M=0.000 μB ∫|m|=0.287 μB
SCF iter  17: F=-142185.370726 eV  dr2=1.01e-10  M=0.000 μB ∫|m|=0.000 μB
SCF converged after 17 iterations
Magnetization: 0.0000 μB (190.0000 up, 190.0000 down)
Absolute magnetization: 0.0001 μB (∫|ρ↑−ρ↓|, with the PAW one-centre terms)
E sigma→0 (E₀):  -142185.370726 eV

Our DFT code, spin-polarised r²SCAN, polymorph S52, seeded moments: parallel (some lines and columns)
Crystal: 28 atoms, lattice volume = 768.565 Å³
Starting moments: Σ|m| = 28 μB on 28 of 28 sites
SCF iter   1: F=-142178.213739 eV  dr2=1.60e1  M=0.000 μB ∫|m|=1.875 μB
SCF iter   2: F=-142182.892005 eV  dr2=6.69e0  M=0.000 μB ∫|m|=1.598 μB
SCF iter   9: F=-142185.408376 eV  dr2=2.52e-5  M=0.000 μB ∫|m|=0.187 μB
SCF iter  17: F=-142185.410015 eV  dr2=7.01e-11  M=0.000 μB ∫|m|=0.000 μB
SCF converged after 17 iterations
Magnetization: 0.0000 μB (190.0000 up, 190.0000 down)
Absolute magnetization: 0.0001 μB (∫|ρ↑−ρ↓|, with the PAW one-centre terms)
E sigma→0 (E₀):  -142185.410015 eV

Our DFT code, spin-polarised r²SCAN, polymorph S52, seeded moments: opposed 1 (some lines and columns)
Crystal: 28 atoms, lattice volume = 768.565 Å³
Starting moments: Σ|m| = 28 μB on 28 of 28 sites
SCF iter   1: F=-142177.820642 eV  dr2=1.60e1  M=0.000 μB ∫|m|=3.507 μB
SCF iter   2: F=-142182.699378 eV  dr2=6.66e0  M=0.000 μB ∫|m|=2.897 μB
SCF iter  10: F=-142185.409844 eV  dr2=5.61e-6  M=0.000 μB ∫|m|=0.064 μB
SCF iter  18: F=-142185.410015 eV  dr2=1.70e-11  M=0.000 μB ∫|m|=0.000 μB
SCF converged after 18 iterations
Magnetization: 0.0000 μB (190.0000 up, 190.0000 down)
Absolute magnetization: 0.0000 μB (∫|ρ↑−ρ↓|, with the PAW one-centre terms)
E sigma→0 (E₀):  -142185.410015 eV

Our DFT code, spin-polarised r²SCAN, polymorph S52, seeded moments: opposed 2 (some lines and columns)
Crystal: 28 atoms, lattice volume = 768.565 Å³
Starting moments: Σ|m| = 28 μB on 28 of 28 sites
SCF iter   1: F=-142177.884330 eV  dr2=1.60e1  M=0.000 μB ∫|m|=3.074 μB
SCF iter   2: F=-142182.738459 eV  dr2=6.66e0  M=0.000 μB ∫|m|=2.539 μB
SCF iter   9: F=-142185.406348 eV  dr2=2.46e-5  M=0.000 μB ∫|m|=0.297 μB
SCF iter  17: F=-142185.410015 eV  dr2=5.83e-11  M=0.000 μB ∫|m|=0.000 μB
SCF converged after 17 iterations
Magnetization: 0.0000 μB (190.0000 up, 190.0000 down)
Absolute magnetization: 0.0001 μB (∫|ρ↑−ρ↓|, with the PAW one-centre terms)
E sigma→0 (E₀):  -142185.410015 eV

Our DFT code, spin-polarised r²SCAN, polymorph F3 (state F3-1), seeded moments: parallel (some lines and columns)
Crystal: 28 atoms, lattice volume = 787.748 Å³
Starting moments: Σ|m| = 28 μB on 28 of 28 sites
SCF iter   1: F=-142178.789505 eV  dr2=1.59e1  M=0.000 μB ∫|m|=1.879 μB
SCF iter   2: F=-142183.219847 eV  dr2=6.85e0  M=0.000 μB ∫|m|=1.609 μB
SCF iter   9: F=-142185.744279 eV  dr2=1.49e-5  M=0.000 μB ∫|m|=0.188 μB
SCF iter  17: F=-142185.745929 eV  dr2=5.61e-11  M=0.000 μB ∫|m|=0.000 μB
SCF converged after 17 iterations
Magnetization: 0.0000 μB (190.0000 up, 190.0000 down)
Absolute magnetization: 0.0001 μB (∫|ρ↑−ρ↓|, with the PAW one-centre terms)
E sigma→0 (E₀):  -142185.745929 eV

Our DFT code, spin-polarised r²SCAN, polymorph F3 (state F3-1), seeded moments: opposed 1 (some lines and columns)
Crystal: 28 atoms, lattice volume = 787.748 Å³
Starting moments: Σ|m| = 28 μB on 28 of 28 sites
SCF iter   1: F=-142178.388890 eV  dr2=1.60e1  M=0.000 μB ∫|m|=3.541 μB
SCF iter   2: F=-142183.022739 eV  dr2=6.83e0  M=0.000 μB ∫|m|=2.918 μB
SCF iter   9: F=-142185.741151 eV  dr2=1.53e-5  M=0.000 μB ∫|m|=0.354 μB
SCF iter  17: F=-142185.745929 eV  dr2=7.54e-11  M=0.000 μB ∫|m|=0.000 μB
SCF converged after 17 iterations
Magnetization: 0.0000 μB (190.0000 up, 190.0000 down)
Absolute magnetization: 0.0001 μB (∫|ρ↑−ρ↓|, with the PAW one-centre terms)
E sigma→0 (E₀):  -142185.745929 eV

Our DFT code, spin-polarised r²SCAN, polymorph F3 (state F3-1), seeded moments: opposed 2 (some lines and columns)
Crystal: 28 atoms, lattice volume = 787.748 Å³
Starting moments: Σ|m| = 28 μB on 28 of 28 sites
SCF iter   1: F=-142178.446126 eV  dr2=1.59e1  M=0.000 μB ∫|m|=3.094 μB
SCF iter   2: F=-142183.056498 eV  dr2=6.83e0  M=0.000 μB ∫|m|=2.542 μB
SCF iter   9: F=-142185.742097 eV  dr2=1.55e-5  M=0.000 μB ∫|m|=0.296 μB
SCF iter  17: F=-142185.745929 eV  dr2=7.76e-11  M=0.000 μB ∫|m|=0.000 μB
SCF converged after 17 iterations
Magnetization: 0.0000 μB (190.0000 up, 190.0000 down)
Absolute magnetization: 0.0001 μB (∫|ρ↑−ρ↓|, with the PAW one-centre terms)
E sigma→0 (E₀):  -142185.745929 eV

Our DFT code, spin-polarised r²SCAN, polymorph S108, seeded moments: parallel (some lines and columns)
Crystal: 28 atoms, lattice volume = 765.220 Å³
Starting moments: Σ|m| = 28 μB on 28 of 28 sites
SCF iter   1: F=-142178.342518 eV  dr2=1.58e1  M=0.000 μB ∫|m|=1.872 μB
SCF iter   2: F=-142182.845795 eV  dr2=6.67e0  M=0.000 μB ∫|m|=1.597 μB
SCF iter   9: F=-142185.320802 eV  dr2=2.38e-5  M=0.000 μB ∫|m|=0.187 μB
SCF iter  17: F=-142185.322442 eV  dr2=7.49e-11  M=0.000 μB ∫|m|=0.000 μB
SCF converged after 17 iterations
Magnetization: 0.0000 μB (190.0000 up, 190.0000 down)
Absolute magnetization: 0.0001 μB (∫|ρ↑−ρ↓|, with the PAW one-centre terms)
E sigma→0 (E₀):  -142185.322442 eV

Our DFT code, spin-polarised r²SCAN, polymorph S108, seeded moments: opposed 1 (some lines and columns)
Crystal: 28 atoms, lattice volume = 765.220 Å³
Starting moments: Σ|m| = 28 μB on 28 of 28 sites
SCF iter   1: F=-142177.922275 eV  dr2=1.58e1  M=0.000 μB ∫|m|=3.593 μB
SCF iter   2: F=-142182.650025 eV  dr2=6.64e0  M=0.000 μB ∫|m|=2.981 μB
SCF iter  10: F=-142185.322251 eV  dr2=1.21e-5  M=0.000 μB ∫|m|=0.066 μB
SCF iter  18: F=-142185.322442 eV  dr2=1.19e-11  M=0.000 μB ∫|m|=0.000 μB
SCF converged after 18 iterations
Magnetization: 0.0000 μB (190.0000 up, 190.0000 down)
Absolute magnetization: 0.0000 μB (∫|ρ↑−ρ↓|, with the PAW one-centre terms)
E sigma→0 (E₀):  -142185.322442 eV

Our DFT code, spin-polarised r²SCAN, polymorph S108, seeded moments: opposed 2 (some lines and columns)
Crystal: 28 atoms, lattice volume = 765.220 Å³
Starting moments: Σ|m| = 28 μB on 28 of 28 sites
SCF iter   1: F=-142178.000197 eV  dr2=1.58e1  M=0.000 μB ∫|m|=3.085 μB
SCF iter   2: F=-142182.688022 eV  dr2=6.64e0  M=0.000 μB ∫|m|=2.524 μB
SCF iter   9: F=-142185.318628 eV  dr2=2.45e-5  M=0.000 μB ∫|m|=0.297 μB
SCF iter  17: F=-142185.322442 eV  dr2=9.48e-11  M=0.000 μB ∫|m|=0.000 μB
SCF converged after 17 iterations
Magnetization: 0.0000 μB (190.0000 up, 190.0000 down)
Absolute magnetization: 0.0001 μB (∫|ρ↑−ρ↓|, with the PAW one-centre terms)
E sigma→0 (E₀):  -142185.322442 eV

Our DFT code, spin-polarised r²SCAN, polymorph S122 (state S105), seeded moments: parallel (some lines and columns)
Crystal: 28 atoms, lattice volume = 812.449 Å³
Starting moments: Σ|m| = 28 μB on 28 of 28 sites
SCF iter   1: F=-142177.070406 eV  dr2=1.79e1  M=0.000 μB ∫|m|=1.893 μB
SCF iter   2: F=-142183.004121 eV  dr2=7.11e0  M=0.000 μB ∫|m|=1.614 μB
SCF iter   9: F=-142185.787919 eV  dr2=2.35e-5  M=0.000 μB ∫|m|=0.189 μB
SCF iter  17: F=-142185.789571 eV  dr2=1.53e-10  M=0.000 μB ∫|m|=0.000 μB
SCF converged after 17 iterations
Magnetization: 0.0000 μB (190.0000 up, 190.0000 down)
Absolute magnetization: 0.0001 μB (∫|ρ↑−ρ↓|, with the PAW one-centre terms)
E sigma→0 (E₀):  -142185.789571 eV

Our DFT code, spin-polarised r²SCAN, polymorph S122 (state S105), seeded moments: opposed 1 (some lines and columns)
Crystal: 28 atoms, lattice volume = 812.449 Å³
Starting moments: Σ|m| = 28 μB on 28 of 28 sites
SCF iter   1: F=-142176.678253 eV  dr2=1.80e1  M=0.000 μB ∫|m|=3.559 μB
SCF iter   2: F=-142182.807597 eV  dr2=7.09e0  M=0.000 μB ∫|m|=2.927 μB
SCF iter  10: F=-142185.789330 eV  dr2=1.27e-5  M=0.000 μB ∫|m|=0.076 μB
SCF iter  18: F=-142185.789571 eV  dr2=1.45e-11  M=0.000 μB ∫|m|=0.000 μB
SCF converged after 18 iterations
Magnetization: 0.0000 μB (190.0000 up, 190.0000 down)
Absolute magnetization: 0.0000 μB (∫|ρ↑−ρ↓|, with the PAW one-centre terms)
E sigma→0 (E₀):  -142185.789571 eV

Our DFT code, spin-polarised r²SCAN, polymorph S122 (state S105), seeded moments: opposed 2 (some lines and columns)
Crystal: 28 atoms, lattice volume = 812.449 Å³
Starting moments: Σ|m| = 28 μB on 28 of 28 sites
SCF iter   1: F=-142176.678007 eV  dr2=1.80e1  M=0.000 μB ∫|m|=2.992 μB
SCF iter   2: F=-142182.844894 eV  dr2=7.09e0  M=0.000 μB ∫|m|=2.404 μB
SCF iter  10: F=-142185.789308 eV  dr2=1.03e-5  M=0.000 μB ∫|m|=0.075 μB
SCF iter  18: F=-142185.789571 eV  dr2=1.63e-11  M=0.000 μB ∫|m|=0.000 μB
SCF converged after 18 iterations
Magnetization: 0.0000 μB (190.0000 up, 190.0000 down)
Absolute magnetization: 0.0000 μB (∫|ρ↑−ρ↓|, with the PAW one-centre terms)
E sigma→0 (E₀):  -142185.789571 eV

Our DFT code, spin-polarised r²SCAN, polymorph S42, seeded moments: parallel (some lines and columns)
Crystal: 56 atoms, lattice volume = 1561.187 Å³
Starting moments: Σ|m| = 56 μB on 56 of 56 sites
SCF iter   1: F=-284355.506741 eV  dr2=3.29e1  M=0.000 μB ∫|m|=3.755 μB
SCF iter   2: F=-284365.306847 eV  dr2=1.37e1  M=0.000 μB ∫|m|=3.210 μB
SCF iter   9: F=-284370.483128 eV  dr2=4.67e-5  M=0.000 μB ∫|m|=0.377 μB
SCF iter  17: F=-284370.486435 eV  dr2=1.31e-10  M=0.000 μB ∫|m|=0.000 μB
SCF converged after 17 iterations
Magnetization: 0.0000 μB (380.0000 up, 380.0000 down)
Absolute magnetization: 0.0002 μB (∫|ρ↑−ρ↓|, with the PAW one-centre terms)
E sigma→0 (E₀):  -284370.486435 eV

Our DFT code, spin-polarised r²SCAN, polymorph S42, seeded moments: opposed 1 (some lines and columns)
Crystal: 56 atoms, lattice volume = 1561.187 Å³
Starting moments: Σ|m| = 56 μB on 56 of 56 sites
SCF iter   1: F=-284354.721233 eV  dr2=3.31e1  M=0.000 μB ∫|m|=6.632 μB
SCF iter   2: F=-284364.951118 eV  dr2=1.36e1  M=0.000 μB ∫|m|=5.454 μB
SCF iter   9: F=-284370.477812 eV  dr2=4.57e-5  M=0.000 μB ∫|m|=0.646 μB
SCF iter  17: F=-284370.486435 eV  dr2=1.68e-10  M=0.000 μB ∫|m|=0.000 μB
SCF converged after 17 iterations
Magnetization: 0.0000 μB (380.0000 up, 380.0000 down)
Absolute magnetization: 0.0002 μB (∫|ρ↑−ρ↓|, with the PAW one-centre terms)
E sigma→0 (E₀):  -284370.486435 eV

Our DFT code, spin-polarised r²SCAN, polymorph S42, seeded moments: opposed 2 (some lines and columns)
Crystal: 56 atoms, lattice volume = 1561.187 Å³
Starting moments: Σ|m| = 56 μB on 56 of 56 sites
SCF iter   1: F=-284354.768359 eV  dr2=3.31e1  M=0.000 μB ∫|m|=6.039 μB
SCF iter   2: F=-284365.005069 eV  dr2=1.36e1  M=0.000 μB ∫|m|=4.943 μB
SCF iter   9: F=-284370.479130 eV  dr2=4.53e-5  M=0.000 μB ∫|m|=0.581 μB
SCF iter  17: F=-284370.486435 eV  dr2=1.83e-10  M=0.000 μB ∫|m|=0.000 μB
SCF converged after 17 iterations
Magnetization: 0.0000 μB (380.0000 up, 380.0000 down)
Absolute magnetization: 0.0002 μB (∫|ρ↑−ρ↓|, with the PAW one-centre terms)
E sigma→0 (E₀):  -284370.486435 eV

Our DFT code, spin-polarised r²SCAN, polymorph S73, seeded moments: parallel (some lines and columns)
Crystal: 28 atoms, lattice volume = 765.305 Å³
Starting moments: Σ|m| = 28 μB on 28 of 28 sites
SCF iter   1: F=-142178.228708 eV  dr2=1.59e1  M=0.000 μB ∫|m|=1.874 μB
SCF iter   2: F=-142182.829509 eV  dr2=6.68e0  M=0.000 μB ∫|m|=1.597 μB
SCF iter   9: F=-142185.333141 eV  dr2=2.76e-5  M=0.000 μB ∫|m|=0.187 μB
SCF iter  17: F=-142185.334780 eV  dr2=8.88e-11  M=0.000 μB ∫|m|=0.000 μB
SCF converged after 17 iterations
Magnetization: 0.0000 μB (190.0000 up, 190.0000 down)
Absolute magnetization: 0.0001 μB (∫|ρ↑−ρ↓|, with the PAW one-centre terms)
E sigma→0 (E₀):  -142185.334780 eV

Our DFT code, spin-polarised r²SCAN, polymorph S73, seeded moments: opposed 1 (some lines and columns)
Crystal: 28 atoms, lattice volume = 765.305 Å³
Starting moments: Σ|m| = 28 μB on 28 of 28 sites
SCF iter   1: F=-142177.802065 eV  dr2=1.60e1  M=0.000 μB ∫|m|=3.620 μB
SCF iter   2: F=-142182.632855 eV  dr2=6.65e0  M=0.000 μB ∫|m|=2.998 μB
SCF iter  10: F=-142185.334622 eV  dr2=6.41e-6  M=0.000 μB ∫|m|=0.061 μB
SCF iter  18: F=-142185.334780 eV  dr2=1.34e-11  M=0.000 μB ∫|m|=0.000 μB
SCF converged after 18 iterations
Magnetization: 0.0000 μB (190.0000 up, 190.0000 down)
Absolute magnetization: 0.0000 μB (∫|ρ↑−ρ↓|, with the PAW one-centre terms)
E sigma→0 (E₀):  -142185.334780 eV

Our DFT code, spin-polarised r²SCAN, polymorph S73, seeded moments: opposed 2 (some lines and columns)
Crystal: 28 atoms, lattice volume = 765.305 Å³
Starting moments: Σ|m| = 28 μB on 28 of 28 sites
SCF iter   1: F=-142177.831629 eV  dr2=1.60e1  M=0.000 μB ∫|m|=3.058 μB
SCF iter   2: F=-142182.668648 eV  dr2=6.66e0  M=0.000 μB ∫|m|=2.505 μB
SCF iter   9: F=-142185.331106 eV  dr2=2.48e-5  M=0.000 μB ∫|m|=0.291 μB
SCF iter  17: F=-142185.334780 eV  dr2=8.41e-11  M=0.000 μB ∫|m|=0.000 μB
SCF converged after 17 iterations
Magnetization: 0.0000 μB (190.0000 up, 190.0000 down)
Absolute magnetization: 0.0001 μB (∫|ρ↑−ρ↓|, with the PAW one-centre terms)
E sigma→0 (E₀):  -142185.334780 eV

Our DFT code, spin-polarised r²SCAN, polymorph S74, seeded moments: parallel (some lines and columns)
Crystal: 28 atoms, lattice volume = 762.396 Å³
Starting moments: Σ|m| = 28 μB on 28 of 28 sites
SCF iter   1: F=-142178.180656 eV  dr2=1.60e1  M=0.000 μB ∫|m|=1.869 μB
SCF iter   2: F=-142182.815332 eV  dr2=6.71e0  M=0.000 μB ∫|m|=1.596 μB
SCF iter   9: F=-142185.341468 eV  dr2=2.51e-5  M=0.000 μB ∫|m|=0.187 μB
SCF iter  17: F=-142185.343103 eV  dr2=7.84e-11  M=0.000 μB ∫|m|=0.000 μB
SCF converged after 17 iterations
Magnetization: 0.0000 μB (190.0000 up, 190.0000 down)
Absolute magnetization: 0.0001 μB (∫|ρ↑−ρ↓|, with the PAW one-centre terms)
E sigma→0 (E₀):  -142185.343103 eV

Our DFT code, spin-polarised r²SCAN, polymorph S74, seeded moments: opposed 1 (some lines and columns)
Crystal: 28 atoms, lattice volume = 762.396 Å³
Starting moments: Σ|m| = 28 μB on 28 of 28 sites
SCF iter   1: F=-142177.761607 eV  dr2=1.60e1  M=0.000 μB ∫|m|=3.593 μB
SCF iter   2: F=-142182.619579 eV  dr2=6.69e0  M=0.000 μB ∫|m|=2.983 μB
SCF iter   9: F=-142185.338239 eV  dr2=2.29e-5  M=0.000 μB ∫|m|=0.359 μB
SCF iter  17: F=-142185.343103 eV  dr2=5.12e-11  M=0.000 μB ∫|m|=0.000 μB
SCF converged after 17 iterations
Magnetization: 0.0000 μB (190.0000 up, 190.0000 down)
Absolute magnetization: 0.0001 μB (∫|ρ↑−ρ↓|, with the PAW one-centre terms)
E sigma→0 (E₀):  -142185.343103 eV

Our DFT code, spin-polarised r²SCAN, polymorph S74, seeded moments: opposed 2 (some lines and columns)
Crystal: 28 atoms, lattice volume = 762.396 Å³
Starting moments: Σ|m| = 28 μB on 28 of 28 sites
SCF iter   1: F=-142177.826576 eV  dr2=1.60e1  M=0.000 μB ∫|m|=2.848 μB
SCF iter   2: F=-142182.668291 eV  dr2=6.69e0  M=0.000 μB ∫|m|=2.319 μB
SCF iter   9: F=-142185.339755 eV  dr2=2.42e-5  M=0.000 μB ∫|m|=0.262 μB
SCF iter  17: F=-142185.343103 eV  dr2=6.13e-11  M=0.000 μB ∫|m|=0.000 μB
SCF converged after 17 iterations
Magnetization: 0.0000 μB (190.0000 up, 190.0000 down)
Absolute magnetization: 0.0001 μB (∫|ρ↑−ρ↓|, with the PAW one-centre terms)
E sigma→0 (E₀):  -142185.343103 eV
